# A search for the first reaction for S12: Sr4Cu8Si5Se3O24

Its self-consistent runs, the preliminary ones and those for corrections included. Energies and band edges depend on the cutoff and k-points, and different programs and functionals share no zero
| Program | Functional | Cutoff (eV) | Cell | Å³/atom | k-points | Energy (eV) | Pressure (GPa) | Largest force (eV/Å) |
| --- | --- | --- | --- | --- | --- | --- | --- | --- |
| VASP | r2scan+rvv10 (spin) | 500 | Cu2O2 | 10.677 | 42 | −35.73753 |  | 0.0055 |
| VASP | r2scan+rvv10 (spin) | 600 | Cu2O2 | 10.638 | 57 | −35.72753 | −0.049 | 0.0028 |
| VASP | r2scan+rvv10 | 500 | Cu2O2 | 10.638 | 86 | −35.61277 |  | 0.0047 |
| VASP | r2scan+rvv10 (spin) | 500 | Cu2O2 | 10.638 | 86 | −35.73979 |  | 0.0046 |
| VASP | r2scan+rvv10 (spin) | 500 | Cu2O2 | 10.638 | 86 | −35.78829 |  | 0.0045 |
| VASP | r2scan+rvv10 (spin) | 500 | Cu4O4 | 10.638 | 48 | −71.57899 |  | 0.0021 |
| VASP | r2scan+rvv10 (spin) | 500 | Cu4O4 | 10.638 | 48 | −71.57279 |  | 0.0023 |
| VASP | r2scan+rvv10 (spin) | 500 | Cu4O4 | 10.638 | 50 | −71.60525 |  | 0.1669 |
| VASP | r2scan+rvv10 (spin) | 500 | Cu2O2 | 10.638 | 95 | −35.73916 |  | 0.0037 |
| VASP | r2scan+rvv10 (spin) | 500 | Cu8O8 | 10.638 | 24 | −143.19534 |  | 0.0030 |
| VASP | r2scan+rvv10 (spin) | 500 | Cu4O4 | 10.638 | 44 | −71.63954 |  | 0.0031 |
| VASP | r2scan+rvv10 (spin) | 500 | Cu2O2 | 10.638 | 88 | −35.73871 |  | 0.0046 |
| VASP | r2scan+rvv10 (spin) | 600 | Cu4O4 | 10.655 | 21 | −71.61344 | 0.154 | 0.0060 |
| VASP | r2scan+rvv10 | 600 | Cu2O2 | 10.624 | 57 | −35.60777 | −0.078 | 0.0116 |
| VASP | r2scan+rvv10 (spin) | 600 | Cu4O4 | 10.655 | 58 | −71.61342 | −0.013 | 0.0072 |
| VASP | r2scan+rvv10 | 600 | Cu2O2 | 10.624 | 728 | −35.60752 | −0.036 | 0.0120 |
| VASP | r2scan+rvv10 (spin) | 500 | Cu6Se4 | 17.336 | 8 | −121.78538 |  | 0.0428 |
| VASP | r2scan+rvv10 (spin) | 600 | Cu6Se4 | 17.065 | 12 | −121.77537 | 0.051 | 0.0055 |
| VASP | r2scan+rvv10 | 500 | Cu6Se4 | 17.065 | 26 | −121.79115 |  | 0.0293 |
| VASP | r2scan+rvv10 (spin) | 500 | Cu6Se4 | 17.065 | 26 | −121.79847 |  | 0.0218 |
| VASP | r2scan+rvv10 (spin) | 600 | Cu6Se4 | 17.065 | 42 | −121.77270 | −0.048 | 0.0100 |
| VASP | r2scan+rvv10 (spin) | 500 | Si3O6 | 12.652 | 13 | −88.07432 |  | 0.0494 |
| VASP | r2scan+rvv10 | 600 | Si3O6 | 12.206 | 7 | −88.09408 | −0.076 | 0.0245 |
| VASP | r2scan+rvv10 | 600 | Si3O6 | 12.206 | 27 | −88.09413 | −0.072 | 0.0242 |
| VASP | r2scan+rvv10 (spin) | 500 | Sr2Se2O6 | 15.346 | 14 | −123.10687 |  | 0.1273 |
| VASP | r2scan+rvv10 | 600 | Sr2Se2O6 | 15.009 | 11 | −123.12702 | −0.009 | 0.0089 |
| VASP | r2scan+rvv10 | 600 | Sr2Se2O6 | 15.009 | 48 | −123.12686 | −0.021 | 0.0090 |
| VASP | r2scan+rvv10 (spin) | 500 | Sr6Si6O18 | 14.964 | 6 | −372.47990 |  | 0.1461 |
| VASP | r2scan+rvv10 | 600 | Sr6Si6O18 | 14.727 | 6 | −372.52200 | −0.017 | 0.0050 |
| VASP | r2scan+rvv10 | 600 | Sr6Si6O18 | 14.727 | 20 | −372.52221 | −0.023 | 0.0053 |
| VASP | r2scan+rvv10 (spin) | 500 | Ge2O4 | 9.317 | 24 | −61.27382 |  | 0.2154 |
| VASP | r2scan+rvv10 | 600 | Ge2O4 | 9.285 | 16 | −61.29690 | −0.192 | 0.0018 |
| VASP | r2scan+rvv10 | 600 | Ge2O4 | 9.285 | 72 | −61.30058 | 0.059 | 0.0069 |
| VASP | r2scan+rvv10 (spin) | 500 | Sr4Si16Cu4O40 | 13.406 | 4 | −671.74578 |  | 0.0609 |
| VASP | r2scan+rvv10 (spin) | 600 | Sr4Si16Cu4O40 | 13.184 | 3 | −671.78348 | 0.113 | 0.0211 |
| VASP | r2scan+rvv10 | 500 | Sr4Si16Cu4O40 | 13.184 | 4 | −669.52498 |  | 0.0707 |
| VASP | r2scan+rvv10 (spin) | 500 | Sr4Si16Cu4O40 | 13.184 | 4 | −671.82246 |  | 0.0188 |
| VASP | r2scan+rvv10 (spin) | 500 | Sr4Si16Cu4O40 | 13.184 | 4 | −671.82231 |  | 0.0182 |
| VASP | r2scan+rvv10 (spin) | 500 | Sr4Si16Cu4O40 | 13.184 | 4 | −671.82249 |  | 0.0182 |
| VASP | r2scan+rvv10 (spin) | 600 | Sr4Si16Cu4O40 | 13.184 | 9 | −671.78486 | 0.114 | 0.0209 |
